# Thermal expansion and heat capacity: NaCr3Cl8O, polymorph F3-1

The nominal charges in NaCr3Cl8O are Na +1, Cr +3, Cl -1 and O -2.

Thermal expansion and heat capacity of polymorph F3-1, from harmonic phonons in the learned potential
| At 300 K | Value | Error bar | The bar covers |
| --- | --- | --- | --- |
| Volume expansion, first order (10⁻⁶/K) | 58.5 | ±0.4 | supercell, mesh and strain; the two theories |
| Volume expansion, quasi-harmonic over volume (10⁻⁶/K) | 58.9 | ±2.7 | the two theories; the fit's range |
| Grüneisen parameter, αBV/Cv | 0.78 | ±0.01 | supercell, mesh and strain; the two theories |
| Cp (J/(K mol of atoms)) | 22.44 | ±0.01 | supercell, mesh and strain; the expansion's bar |
| Vibrational entropy (J/(K mol of atoms)) | 28.10 | ±0.01 | supercell, mesh and strain |
| Static bulk modulus (GPa) | 23.9 | ±0.1 | supercell, mesh and strain |
| Bulk modulus, quasi-harmonic over volume (GPa) | 21.4 | ±0.4 | the fit's range |
| Cp (J/(g K)) | 0.610 | ±0.001 | supercell, mesh and strain; the expansion's bar |
| Debye temperature of the hot limit, from the mean square frequency (K) | 492 | not calculated | nothing |

Linear expansion of F3-1 at 300 K, to first order (10⁻⁶/K)
| Run | Along a | Along b | Along c | Least principal value | Middle | Greatest |
| --- | --- | --- | --- | --- | --- | --- |
| Main | 10.4 | 40.5 | 9.4 | 2.1 | 11.7 | 44.7 |
| Repeated with other settings | 10.8 | 40.2 | 8.9 | 2.9 | 11.2 | 44.2 |

Against temperature
| T (K) | Volume expansion, first order (10⁻⁶/K) | Volume expansion, quasi-harmonic over volume (10⁻⁶/K) | Cp, first order (J/(g K)) | Bulk modulus, quasi-harmonic over volume (GPa) |
| --- | --- | --- | --- | --- |
| 100 | 39.5 | 39.9 | 0.335 | 22.8 |
| 200 | 54.0 | 54.4 | 0.536 | 22.1 |
| 300 | 58.5 | 58.9 | 0.610 | 21.4 |
| 400 | 60.4 | 60.5 | 0.644 | 20.8 |
| 600 | 61.9 | 60.6 | 0.676 | 19.7 |

Sources of the error bar on the first-order volume expansion of F3-1, added in quadrature
| Source | Arithmetic | Change (10⁻⁶/K) |
| --- | --- | --- |
| supercell, mesh and strain | 58.35 − 58.51 | −0.16 |
| the two theories | 58.87 − 58.51 | 0.36 |

Limits and warnings
No bar covers anharmonicity beyond the quasi-harmonic level or the functional's error.
For these phonons DFT's structure of F3-1 was relaxed afresh in the learned potential, which changed it by −0.5% in volume and up to 0.38 Å in an atom's place. The phonons are those of the result, which can differ from the search's structure too.
With the force constants interpolated between the supercell's own wave vectors, F3-1 has imaginary modes down to 0.20i THz, which are left out of any sum that meets them. At q = (0, −1/5, 1/10) in the conventional cell's reciprocal axes, interpolation gives 0.20i THz, and a supercell that holds that wave vector gives 0.31 THz. So that mode is an artefact of the interpolation.
The potential has no spins, so magnetic order, its heat capacity and its coupling to the lattice are left out.
For Na in F3-1 56% of the rms force isn't harmonic at 600 K, so that element's motion is rough from there.
No separate long-range electric term is added to the phonons, so the splitting of longitudinal from transverse optical modes is missing at Γ and rough near it.
Values above room temperature assume that the phase survives.

Wall time and hardware
The relaxation and the phonons at rest, under strain and at each volume, with their tests, in the learned potential, for F3-1 (26 atoms in the cell): 10 s on one H100 and 20 CPU cores, both shared with up to five other calculations.
